# A search for hops corrected by DFT for F3-1: Sr5Ti9Hg3PbO27

Its self-consistent runs
| Program | Functional | Cutoff (eV) | Cell | Å³/atom | k-points | Energy (eV) | Pressure (GPa) | Largest force (eV/Å) |
| --- | --- | --- | --- | --- | --- | --- | --- | --- |
| VASP | r2scan+rvv10 (charge -2) | 600 | Sr10Pb2Hg5Ti18O54 | 11.901 | 1 | −1383.09107 | 3.284 | 0.4043 |
| VASP | r2scan+rvv10 (charge -2) | 600 | Sr10Pb2Hg5Ti18O54 | 11.901 | 1 | −1383.15468 | 2.752 | 0.1996 |
| VASP | r2scan+rvv10 (charge -2) | 600 | Sr10Pb2Hg5Ti18O54 | 11.901 | 1 | −1382.98362 | 3.058 | 0.3412 |
| VASP | r2scan+rvv10 (charge -2) | 600 | Sr10Pb2Hg5Ti18O54 | 11.901 | 1 | −1383.04706 | 2.701 | 0.0935 |
| VASP | r2scan+rvv10 (charge -2) | 600 | Sr10Pb2Hg5Ti18O54 | 11.901 | 1 | −1382.86812 | 2.868 | 0.3606 |
| VASP | r2scan+rvv10 (charge -2) | 600 | Sr10Pb2Hg5Ti18O54 | 11.901 | 1 | −1382.92331 | 2.512 | 0.0646 |
| VASP | r2scan+rvv10 (charge -2) | 600 | Sr10Pb2Hg5Ti18O54 | 11.901 | 1 | −1381.77073 | 4.841 | 0.4541 |
| VASP | r2scan+rvv10 (charge -2) | 600 | Sr10Pb2Hg5Ti18O54 | 11.901 | 1 | −1381.86399 | 4.480 | 0.0496 |
| VASP | r2scan+rvv10 (charge -2) | 600 | Sr10Pb2Hg5Ti18O54 | 11.901 | 1 | −1381.66688 | 4.883 | 0.5642 |
| VASP | r2scan+rvv10 (charge -2) | 600 | Sr10Pb2Hg5Ti18O54 | 11.901 | 1 | −1381.76377 | 4.568 | 0.0752 |
| VASP | r2scan+rvv10 (charge -2) | 600 | Sr10Pb2Hg5Ti18O54 | 11.901 | 1 | −1381.77100 | 4.620 | 0.1249 |
| VASP | r2scan+rvv10 (charge -2) | 600 | Sr10Pb2Hg5Ti18O54 | 11.901 | 1 | −1381.64030 | 4.871 | 0.5671 |
| VASP | r2scan+rvv10 (charge -2) | 600 | Sr10Pb2Hg5Ti18O54 | 11.901 | 1 | −1381.72301 | 4.459 | 0.0716 |
| VASP | r2scan+rvv10 (charge -2) | 600 | Sr10Pb2Hg5Ti18O54 | 11.901 | 1 | −1381.17358 | 4.908 | 0.7889 |
| VASP | r2scan+rvv10 (charge -2) | 600 | Sr10Pb2Hg5Ti18O54 | 11.901 | 1 | −1381.30519 | 4.251 | 0.1498 |
| VASP | r2scan+rvv10 (charge -2) | 600 | Sr10Pb2Hg5Ti18O54 | 11.901 | 1 | −1381.32753 | 4.269 | 0.2846 |
